# Carrier masses: Dy3V3Pb2F32, polymorph F3

The nominal charges in Dy3V3Pb2F32 are Dy +3, V +5, Pb +4 and F -1.

Band edges (VASP, r²SCAN without spin–orbit coupling; interpolated by BoltzTraP2)
| State | Share that it stands for at 300 K | k-points | Valence top (eV) | Conduction bottom (eV) | Gap (eV) | Fit's miss at held-out points (meV) |
| --- | --- | --- | --- | --- | --- | --- |
| F3-1 | 1.00 | 100 | −2.024 | 1.049 | 3.072 | 0.8 |

Effective masses at 300 K and a net doping of 10¹⁷ per cm³, in mₑ (BoltzTraP2; the conductivity mass is the harmonic mean of three perpendicular axes; k and [u v w], a lattice direction within 8°, refer to the cell that was run, which may be oblique and unlike the conventional one, and directions in round brackets are Cartesian in its frame; ± is the largest change with a tenth of the k-points left out)
| State | Carriers | Edge's character in the run that relaxed the cell | Edge at k | Valleys there, with spin | Band's width (eV) | Conductivity mass | Lightest | Heaviest | Density-of-states mass |
| --- | --- | --- | --- | --- | --- | --- | --- | --- | --- |
| F3-1 | holes | F p 98% | (0.125, −0.333, 0.5), in a valley that is flat to 8 meV as far as (0, 0.5, 0) | 2 | 0.03 | over 30 | over 30 along (0.27, 0.96, 0.01) | over 30 along [1 1 2] | flat |
| F3-1 | electrons | V d 80%, F p 18% | (0, 0.5, 0.5) | 2 | 0.04 | over 30 | over 30 along [1 0 0] | over 30 along [1 1 2] | flat |

The undoped crystal, with the gap for atoms at rest as these bands have it
| State | T (K) | Gap (eV) | N_c (per cm³) | N_v (per cm³) | Carriers of each kind (per cm³) |
| --- | --- | --- | --- | --- | --- |
| F3-1 | 300 | 3.07 | 2.3×10²¹ | 3.2×10²¹ | 4.3×10⁻⁵ |
| F3-1 | 600 | 3.07 | 5.1×10²¹ | 6.3×10²¹ | 7.1×10⁸ |
| F3-1 | 900 | 3.07 | 7.4×10²¹ | 9.1×10²¹ | 2.1×10¹³ |

No mobility from the Boltzmann equation
For holes: The holes' conductivity mass is over 3 electron masses, so they would go only about an atomic spacing between collisions, and band transport doesn't describe them.
For electrons: The electrons' conductivity mass is over 3 electron masses, so they would go only about an atomic spacing between collisions, and band transport doesn't describe them.

Wall time and hardware
VASP, r²SCAN, the density and the bands at 100 k-points, with their fit; 40 atoms; 1459 s on 60 CPUs (Intel Xeon)
BoltzTraP2, four fits of the bands with their transport sums; 40 atoms; 40 s on 4 CPUs (Intel Xeon @ 2.80GHz)
BoltzTraP2, one fit with the sums for the Hall factor; 40 atoms; 43 s on 16 CPUs (Intel Xeon @ 2.80GHz)
